# Searches of neighbouring compositions: K3AgSe2O6

DFT here is VASP in r²SCAN+rVV10. “The potential” is a learned interatomic potential.

K5AgSe3O9, as DFT relaxed it:
P1; a 5.976, b 9.135, c 12.374, α 93.7, β 90.7, γ 109.1
K 0.128 0.821 0.688
K 0.301 0.137 0.861
K 0.811 0.129 0.016
K 0.795 0.182 0.676
K 0.947 0.507 0.512
K 0.438 0.459 0.686
K 0.456 0.495 0.370
K 0.475 0.498 0.014
K 0.653 0.819 0.185
K 0.147 0.812 0.321
Ag 0.794 0.174 0.358
Ag 0.136 0.812 0.020
Se 0.976 0.479 0.175
Se 0.332 0.157 0.191
Se 0.624 0.810 0.854
Se 0.966 0.485 0.854
Se 0.261 0.144 0.508
Se 0.629 0.831 0.519
O 0.556 0.956 0.800
O 0.223 0.126 0.642
O 0.922 0.890 0.880
O 0.709 0.692 0.579
O 0.027 0.515 0.721
O 0.330 0.746 0.503
O 0.095 0.262 0.480
O 0.875 0.467 0.303
O 0.540 0.272 0.505
O 0.517 0.059 0.233
O 0.724 0.820 0.391
O 0.082 0.006 0.156
O 0.886 0.624 0.128
O 0.514 0.809 0.981
O 0.272 0.570 0.195
O 0.093 0.348 0.879
O 0.436 0.216 0.070
O 0.674 0.381 0.846
K has 6 or 7 O at 2.59–3.21 Å; Ag has 2 or 4 O at 2.20–2.46 Å; Se has 3 O at 1.68–1.73 Å.

The relaxation of K5AgSe3O9 on the coarser k-mesh, printed by the script:
step   energy/eV  volume/Å³  force/(eV/Å)  pressure/GPa  cycles
   1  -360.34458    640.694        0.7702          0.94      12
   2  -360.33229    627.954        0.7771         1.576      11
   3  -360.40837    636.468        0.0617         0.035      11
   4  -360.39262    636.477        0.2103        -0.234      11
   5  -360.41294    636.126        0.0513         0.031      12
   6  -360.41165    636.765        0.0352        -0.077      11

VASP's OSZICAR for K5AgSe3O9, on the final 4×3×2 k-mesh:
       N       E                     dE             d eps       ncg     rms          rms(c)
DAV:   1    -0.360408089461E+03   -0.36041E+03   -0.55323E+00  6296   0.146E+01    0.207E+00
DAV:   2    -0.360412411352E+03   -0.43219E-02   -0.52570E-01  8472   0.406E+00    0.187E+00
DAV:   3    -0.360410374568E+03    0.20368E-02   -0.30475E-02  8600   0.909E-01    0.136E+00
DAV:   4    -0.360407365436E+03    0.30091E-02   -0.10162E-02  8728   0.711E-01    0.278E-01
DAV:   5    -0.360407321525E+03    0.43912E-04   -0.53863E-03  8496   0.376E-01    0.303E-01
DAV:   6    -0.360407330389E+03   -0.88643E-05   -0.14902E-03  8688   0.215E-01    0.150E-01
DAV:   7    -0.360407264417E+03    0.65972E-04   -0.14267E-04  7240   0.113E-01    0.955E-02
DAV:   8    -0.360407246053E+03    0.18363E-04   -0.13279E-04  7104   0.633E-02    0.155E-02
DAV:   9    -0.360407243546E+03    0.25074E-05   -0.24706E-05  4696   0.333E-02
   1 F= -.36040724E+03 E0= -.36040724E+03  d E =-.430591E-19

K3AgSe3O8, as DFT relaxed it:
P1; a 6.108, b 9.543, c 9.835, α 63.7, β 85.3, γ 83.2
K 0.485 0.965 0.965
K 0.513 0.704 0.392
K 0.049 0.412 0.329
K 0.522 0.893 0.624
K 0.041 0.722 0.902
K 0.990 0.830 0.218
Ag 0.037 0.995 0.454
Ag 0.494 0.477 0.836
Se 0.989 0.265 0.069
Se 0.548 0.575 0.108
Se 0.966 0.135 0.749
Se 0.508 0.293 0.606
Se 0.038 0.606 0.616
Se 0.466 0.157 0.193
O 0.582 0.650 0.911
O 0.141 0.042 0.670
O 0.862 0.219 0.241
O 0.316 0.681 0.128
O 0.690 0.424 0.531
O 0.746 0.659 0.148
O 0.363 0.133 0.364
O 0.707 0.112 0.673
O 0.153 0.558 0.479
O 0.600 0.988 0.214
O 0.431 0.287 0.778
O 0.866 0.773 0.516
O 0.131 0.415 0.040
O 0.244 0.694 0.648
O 0.936 0.003 0.927
O 0.211 0.108 0.125
K has 6 or 7 O at 2.55–3.05 Å; Ag has 3 or 4 O at 2.21–2.52 Å; Se has 3 O at 1.65–1.92 Å.

The relaxation of K3AgSe3O8 on the coarser k-mesh, printed by the script:
step   energy/eV  volume/Å³  force/(eV/Å)  pressure/GPa  cycles
   1  -301.59426     519.33        0.8365         1.188      11
   2  -301.60353    509.005        0.8328         1.617      10
   3  -301.67396    511.204        0.0773          0.02      12
   4  -301.63405    511.155         0.318        -0.471      12
   5  -301.68044    510.823        0.0523         0.017      12
   6  -301.67951    510.504        0.0485        -0.026      12
   7  -301.68175    510.072        0.0139         0.005      11

VASP's OSZICAR for K3AgSe3O8, on the final 4×3×3 k-mesh:
       N       E                     dE             d eps       ncg     rms          rms(c)
DAV:   1    -0.301703002862E+03   -0.30170E+03   -0.47742E+00  7944   0.175E+01    0.195E+00
DAV:   2    -0.301701201128E+03    0.18017E-02   -0.64040E-01  9560   0.664E+00    0.147E+00
DAV:   3    -0.301692034097E+03    0.91670E-02   -0.69425E-02 10088   0.205E+00    0.928E-01
DAV:   4    -0.301686256893E+03    0.57772E-02   -0.15117E-02  9656   0.938E-01    0.336E-01
DAV:   5    -0.301684142716E+03    0.21142E-02   -0.62278E-03  9960   0.653E-01    0.177E-01
DAV:   6    -0.301684344091E+03   -0.20138E-03   -0.33845E-03  9464   0.330E-01    0.141E-01
DAV:   7    -0.301684181704E+03    0.16239E-03   -0.33918E-04  8728   0.155E-01    0.658E-02
DAV:   8    -0.301684140054E+03    0.41650E-04   -0.19218E-04  8872   0.758E-02    0.189E-02
DAV:   9    -0.301684141668E+03   -0.16144E-05   -0.48757E-05  7400   0.408E-02
   1 F= -.30168414E+03 E0= -.30168414E+03  d E =-.286638E-79

K5AgSe4O11, as DFT relaxed it:
P1; a 5.566, b 7.432, c 9.892, α 72.9, β 73.9, γ 85.9
K 0.233 0.269 0.686
K 0.078 0.961 0.082
K 0.649 0.425 0.854
K 0.422 0.667 0.289
K 0.830 0.306 0.470
Ag 0.224 0.761 0.682
Se 0.065 0.463 0.077
Se 0.397 0.175 0.274
Se 0.707 0.924 0.859
Se 0.802 0.729 0.498
O 0.528 0.598 0.578
O 0.294 0.963 0.377
O 0.091 0.244 0.220
O 0.992 0.581 0.587
O 0.110 0.373 0.936
O 0.608 0.965 0.025
O 0.380 0.297 0.393
O 0.674 0.136 0.742
O 0.328 0.571 0.057
O 0.030 0.916 0.833
O 0.888 0.691 0.330
K has 6 or 7 O at 2.54–3.18 Å; Ag has 3 O at 2.16–2.46 Å; Se has 3 O at 1.64–1.91 Å.

The relaxation of K5AgSe4O11 on the coarser k-mesh, printed by the script:
step   energy/eV  volume/Å³  force/(eV/Å)  pressure/GPa  cycles
   1  -208.33032    378.995        0.7766          1.07      11
   2  -208.32564    371.462        0.7951         1.665      12
   3  -208.36721    376.014        0.1706        -0.037      12
   4  -208.36919    375.083        0.2307        -0.267      11
   5  -208.37646     376.06        0.0612        -0.025      11
   6  -208.37383    376.127         0.151         0.136      11
   7  -208.37865    375.716        0.0166        -0.008      11

VASP's OSZICAR for K5AgSe4O11, on the final 5×3×3 k-mesh:
       N       E                     dE             d eps       ncg     rms          rms(c)
DAV:   1    -0.208386241502E+03   -0.20839E+03   -0.31625E+00  6248   0.151E+01    0.156E+00
DAV:   2    -0.208386928522E+03   -0.68702E-03   -0.37361E-01  8416   0.500E+00    0.136E+00
DAV:   3    -0.208383933487E+03    0.29950E-02   -0.30652E-02  8320   0.122E+00    0.950E-01
DAV:   4    -0.208380440251E+03    0.34932E-02   -0.84633E-03  8288   0.805E-01    0.257E-01
DAV:   5    -0.208379589972E+03    0.85028E-03   -0.46850E-03  8248   0.628E-01    0.215E-01
DAV:   6    -0.208379696641E+03   -0.10667E-03   -0.18152E-03  7904   0.278E-01    0.133E-01
DAV:   7    -0.208379597666E+03    0.98976E-04   -0.24772E-04  7640   0.145E-01    0.643E-02
DAV:   8    -0.208379584762E+03    0.12904E-04   -0.11659E-04  7336   0.663E-02    0.205E-02
DAV:   9    -0.208379582881E+03    0.18812E-05   -0.16923E-05  4880   0.289E-02
   1 F= -.20837958E+03 E0= -.20837958E+03  d E =-.449255E-20

K4Ag2Se3O9, as DFT relaxed it:
P1; a 8.763, b 9.142, c 9.243, α 66.0, β 69.2, γ 68.7
K 0.964 0.989 0.036
K 0.011 0.572 0.274
K 0.398 0.725 0.009
K 0.238 0.965 0.635
K 0.831 0.837 0.817
K 0.690 0.676 0.635
K 0.615 0.305 0.919
K 0.171 0.135 0.183
Ag 0.467 0.517 0.504
Ag 0.463 0.237 0.319
Ag 0.768 0.039 0.416
Ag 0.066 0.336 0.692
Se 0.757 0.449 0.133
Se 0.579 0.866 0.252
Se 0.152 0.735 0.456
Se 0.862 0.230 0.551
Se 0.439 0.133 0.755
Se 0.215 0.550 0.880
O 0.732 0.545 0.941
O 0.423 0.010 0.333
O 0.748 0.849 0.314
O 0.830 0.245 0.148
O 0.627 0.969 0.050
O 0.551 0.461 0.246
O 0.026 0.907 0.510
O 0.743 0.426 0.545
O 0.904 0.153 0.741
O 0.161 0.799 0.255
O 0.051 0.258 0.430
O 0.019 0.609 0.546
O 0.367 0.275 0.587
O 0.106 0.726 0.932
O 0.280 0.418 0.051
O 0.550 0.964 0.693
O 0.396 0.604 0.750
O 0.258 0.080 0.879
K has 6 to 8 O at 2.57–3.08 Å; Ag has 3 or 4 O at 2.17–2.68 Å; Se has 3 O at 1.68–1.73 Å.

The relaxation of K4Ag2Se3O9 on the coarser k-mesh, printed by the script:
step   energy/eV  volume/Å³  force/(eV/Å)  pressure/GPa  cycles
   1    -375.071    621.352        0.8201         0.954      10
   2  -375.07793    608.998        0.8161         1.466      11
   3  -375.14104    611.433        0.1636         0.051      11
   4  -375.12987     615.33        0.2952         -0.52      12
   5  -375.15076    613.549        0.0896        -0.035      11
   6  -375.14771     611.03         0.147         0.117      12
   7  -375.15908    611.651         0.056        -0.001      12
   8  -375.15755    611.013        0.0711          0.03      13
   9  -375.16121    611.242        0.0197         0.028      12

VASP's OSZICAR for K4Ag2Se3O9, on the final 3×3×3 k-mesh:
       N       E                     dE             d eps       ncg     rms          rms(c)
DAV:   1    -0.375154849598E+03   -0.37515E+03   -0.59523E+00  6888   0.159E+01    0.206E+00
DAV:   2    -0.375169100724E+03   -0.14251E-01   -0.58689E-01  9264   0.495E+00    0.186E+00
DAV:   3    -0.375166217564E+03    0.28832E-02   -0.47529E-02  9168   0.125E+00    0.125E+00
DAV:   4    -0.375162251357E+03    0.39662E-02   -0.13165E-02  9392   0.866E-01    0.334E-01
DAV:   5    -0.375161646224E+03    0.60513E-03   -0.57881E-03  8952   0.477E-01    0.271E-01
DAV:   6    -0.375161833357E+03   -0.18713E-03   -0.28809E-03  9104   0.355E-01    0.180E-01
DAV:   7    -0.375161754918E+03    0.78438E-04   -0.25108E-04  7544   0.150E-01    0.117E-01
DAV:   8    -0.375161769065E+03   -0.14147E-04   -0.19179E-04  7928   0.798E-02    0.196E-02
DAV:   9    -0.375161768411E+03    0.65377E-06   -0.13418E-05  3872   0.339E-02
   1 F= -.37516177E+03 E0= -.37516177E+03  d E =-.158953E-75

K2SeO4, as DFT relaxed it:
Pnma; a 7.554, b 5.905, c 10.297, α 90.0, β 90.0, γ 90.0
K 4c 0.505 0.250 0.795
K 4c 0.338 0.250 0.417
Se 4c 0.277 0.250 0.080
O 4c 0.495 0.250 0.074
O 4c 0.190 0.250 0.932
O 8d 0.794 0.978 0.843
K has 6 or 7 O at 2.60–3.07 Å; Se has 4 O at 1.64–1.66 Å.

The relaxation of K2SeO4 on the coarser k-mesh, printed by the script:
step   energy/eV  volume/Å³  force/(eV/Å)  pressure/GPa  cycles
   1  -258.65732    477.696        0.2413        -0.816       9
   2  -258.70414    468.206          0.25        -0.185      22
   3  -258.72549    459.784        0.0459        -0.022      11
   4  -258.72748    459.311        0.0344         0.012      14

VASP's OSZICAR for K2SeO4, on the final 4×3×3 k-mesh:
       N       E                     dE             d eps       ncg     rms          rms(c)
DAV:   1    -0.258837163300E+03   -0.25884E+03   -0.36826E+00  3992   0.133E+01    0.206E+00
DAV:   2    -0.258746192551E+03    0.90971E-01   -0.50624E-01  5168   0.468E+00    0.186E+00
DAV:   3    -0.258746614101E+03   -0.42155E-03   -0.59478E-02  4928   0.956E-01    0.126E+00
DAV:   4    -0.258747766865E+03   -0.11528E-02   -0.52854E-03  5032   0.407E-01    0.337E-01
DAV:   5    -0.258747334568E+03    0.43230E-03   -0.42483E-03  4784   0.243E-01    0.249E-01
DAV:   6    -0.258747470768E+03   -0.13620E-03   -0.88759E-04  5144   0.132E-01    0.103E-01
DAV:   7    -0.258747398578E+03    0.72190E-04   -0.20509E-04  4392   0.868E-02    0.273E-02
DAV:   8    -0.258747401511E+03   -0.29331E-05   -0.33862E-05  3296   0.331E-02
   1 F= -.25874740E+03 E0= -.25874740E+03  d E =-.469462E-27

Ag2SeO3, as DFT relaxed it:
P21/c; a 4.770, b 10.213, c 6.941, α 90.0, β 90.8, γ 90.0
Ag 4e 0.728 0.418 0.378
Ag 4e 0.273 0.245 0.091
Se 4e 0.752 0.092 0.350
O 4e 0.809 0.280 0.693
O 4e 0.778 0.537 0.694
O 4e 0.392 0.104 0.359
Ag has 5 or 6 O at 2.31–2.69 Å; Se has 3 O at 1.71–1.72 Å.

The relaxation of Ag2SeO3 on the coarser k-mesh, printed by the script:
step   energy/eV  volume/Å³  force/(eV/Å)  pressure/GPa  cycles
   1  -290.05876    350.668        0.1589        -1.465      10
   2  -290.10764    343.678        0.1768        -0.662      10
   3  -290.18124    338.388        0.1006         0.231      10
   4  -290.19877    337.841        0.1064         0.123      11
   5  -290.21335    336.233        0.1453         0.189      11
   6  -290.22302     337.59        0.0638         0.021      11
   7  -290.22588     338.11        0.0355        -0.053      11

VASP's OSZICAR for Ag2SeO3, on the final 5×4×3 k-mesh:
       N       E                     dE             d eps       ncg     rms          rms(c)
DAV:   1    -0.290299358332E+03   -0.29030E+03   -0.50641E+00  9016   0.146E+01    0.234E+00
DAV:   2    -0.290241134268E+03    0.58224E-01   -0.42090E-01 10456   0.512E+00    0.133E+00
DAV:   3    -0.290237177260E+03    0.39570E-02   -0.52255E-02 10536   0.110E+00    0.647E-01
DAV:   4    -0.290236018464E+03    0.11588E-02   -0.82260E-03 10600   0.716E-01    0.175E-01
DAV:   5    -0.290235286427E+03    0.73204E-03   -0.20789E-03 10728   0.300E-01    0.407E-02
DAV:   6    -0.290235377270E+03   -0.90843E-04   -0.51026E-04  9920   0.100E-01    0.390E-02
DAV:   7    -0.290235359541E+03    0.17729E-04   -0.39950E-05  7760   0.650E-02    0.155E-02
DAV:   8    -0.290235367362E+03   -0.78215E-05   -0.12341E-05  4504   0.235E-02    0.351E-03
DAV:   9    -0.290235372209E+03   -0.48464E-05   -0.59119E-06  4240   0.203E-02
   1 F= -.29023537E+03 E0= -.29023537E+03  d E =-.202910E-14

The lowest states of the two searches for K4Ag2Se3O9, in the potential:
group  atoms  Å³/atom  meV/atom
P1        36    17.26       0.0
P1        36    17.39       2.7
P1        36    17.30       2.9
P1        36    16.94       3.1
P-1       36    17.25       3.5
P1        36    17.10       3.6
P1        36    17.10       3.6
P1        36    17.25       3.9
P1        36    17.25       3.9
P1        36    17.29       4.1
P1        36    16.73       4.2
P1        36    17.23       4.2

The lowest of them:
P1; a 8.874, b 9.182, c 9.282, α 66.0, β 68.5, γ 68.4
K 0.965 0.992 0.034
K 0.004 0.576 0.272
K 0.393 0.719 0.013
K 0.240 0.963 0.632
K 0.831 0.835 0.818
K 0.689 0.673 0.638
K 0.612 0.304 0.920
K 0.171 0.137 0.183
Ag 0.471 0.508 0.511
Ag 0.464 0.238 0.323
Ag 0.774 0.034 0.417
Ag 0.073 0.337 0.678
Se 0.751 0.448 0.136
Se 0.581 0.873 0.249
Se 0.147 0.736 0.453
Se 0.866 0.231 0.553
Se 0.440 0.128 0.758
Se 0.214 0.555 0.875
O 0.726 0.541 0.946
O 0.425 0.016 0.327
O 0.743 0.850 0.318
O 0.827 0.246 0.154
O 0.639 0.973 0.050
O 0.548 0.461 0.250
O 0.028 0.905 0.511
O 0.744 0.423 0.548
O 0.907 0.157 0.739
O 0.154 0.802 0.255
O 0.051 0.261 0.431
O 0.015 0.613 0.543
O 0.368 0.270 0.594
O 0.105 0.728 0.929
O 0.276 0.423 0.044
O 0.557 0.964 0.690
O 0.393 0.607 0.745
O 0.265 0.068 0.882
K has 6 to 8 O at 2.57–3.16 Å; Ag has 3 or 4 O at 2.17–2.56 Å; Se has 3 O at 1.67–1.71 Å.

The lowest states of the two searches for K5AgSe3O9, in the potential:
group  atoms  Å³/atom  meV/atom
P1        36    17.80       0.0
P1        36    17.77       1.4
P1        36    17.78       1.4
P1        36    17.81       1.7
P-1       36    17.82       1.9
P-1       36    17.82       2.2
P1        36    17.73       2.3
P1        36    17.24       2.7
P1        36    17.74       3.3
P1        36    17.76       3.4
P1        36    17.41       3.5
P1        36    17.70       3.6

The lowest of them:
P1; a 5.977, b 9.170, c 12.387, α 86.2, β 89.3, γ 71.1
K 0.692 0.180 0.688
K 0.837 0.863 0.859
K 0.319 0.869 0.017
K 0.385 0.821 0.675
K 0.555 0.494 0.513
K 0.020 0.539 0.685
K 0.035 0.506 0.368
K 0.020 0.504 0.014
K 0.169 0.180 0.185
K 0.667 0.187 0.323
Ag 0.387 0.820 0.358
Ag 0.681 0.185 0.023
Se 0.505 0.517 0.175
Se 0.822 0.845 0.189
Se 0.189 0.188 0.855
Se 0.516 0.518 0.853
Se 0.884 0.853 0.507
Se 0.198 0.173 0.518
O 0.402 0.044 0.801
O 0.903 0.877 0.640
O 0.972 0.109 0.881
O 0.978 0.309 0.577
O 0.484 0.487 0.722
O 0.412 0.256 0.504
O 0.164 0.738 0.479
O 0.586 0.536 0.302
O 0.732 0.726 0.507
O 0.543 0.939 0.232
O 0.097 0.183 0.391
O 0.924 0.994 0.158
O 0.742 0.374 0.132
O 0.297 0.191 0.981
O 0.302 0.427 0.194
O 0.256 0.653 0.879
O 0.780 0.788 0.068
O 0.707 0.618 0.846
K has 5 to 7 O at 2.58–3.19 Å; Ag has 3 or 4 O at 2.22–2.63 Å; Se has 3 O at 1.67–1.71 Å.

The lowest states of the two searches for K6Ag2Se3O10, in the potential:
group  atoms  Å³/atom  meV/atom
P1        21    18.11       0.0
P1        42    18.21       0.8
P1        42    18.26       1.5
P1        21    18.29       1.9
P1        42    18.36       2.6
P1        21    18.14       4.6
P1        21    19.12       6.5
P1        21    19.61      10.3
P1        21    18.78      12.1
P1        21    19.01      12.8
P1        21    19.93      13.7
P1        21    19.50      14.0

The lowest of them:
P1; a 5.509, b 7.809, c 9.410, α 102.4, β 104.8, γ 92.5
K 0.611 0.505 0.268
K 0.342 0.207 0.651
K 0.847 0.916 0.783
K 0.057 0.751 0.144
K 0.464 0.072 0.013
K 0.701 0.989 0.411
Ag 0.948 0.338 0.917
Ag 0.869 0.451 0.622
Se 0.095 0.228 0.245
Se 0.466 0.600 0.924
Se 0.229 0.745 0.562
O 0.071 0.417 0.183
O 0.982 0.072 0.083
O 0.848 0.211 0.677
O 0.483 0.398 0.962
O 0.216 0.873 0.439
O 0.913 0.687 0.540
O 0.316 0.892 0.729
O 0.406 0.208 0.293
O 0.734 0.632 0.874
O 0.525 0.742 0.098
K has 5 or 6 O at 2.62–3.05 Å; Ag has 2 O at 2.05–2.35 Å; Se has 3 O at 1.68–1.73 Å.

The lowest states of the two searches for K5AgSe4O11, in the potential:
group  atoms  Å³/atom  meV/atom
P1        21    18.05       0.0
P1        21    17.64       0.7
P1        21    16.86       0.9
P1        42    17.61       1.6
P1        21    17.38       2.0
P1        21    17.56       2.5
P1        42    17.56       2.5
P1        42    17.51       2.7
P1        42    18.12       4.3
P1        42    18.09       5.2
P1        42    17.95       6.1
P1        21    17.18       6.5

The lowest of them:
P1; a 5.598, b 7.472, c 9.873, α 72.9, β 73.8, γ 86.2
K 0.234 0.276 0.686
K 0.077 0.959 0.080
K 0.650 0.424 0.854
K 0.423 0.667 0.289
K 0.828 0.306 0.471
Ag 0.222 0.768 0.676
Se 0.068 0.456 0.081
Se 0.395 0.176 0.275
Se 0.708 0.927 0.857
Se 0.803 0.727 0.498
O 0.531 0.600 0.579
O 0.303 0.964 0.375
O 0.095 0.240 0.222
O 0.990 0.583 0.588
O 0.106 0.370 0.940
O 0.610 0.961 0.024
O 0.376 0.297 0.393
O 0.666 0.136 0.744
O 0.330 0.564 0.058
O 0.026 0.925 0.828
O 0.889 0.688 0.332
K has 6 or 7 O at 2.54–2.99 Å; Ag has 3 O at 2.18–2.43 Å; Se has 3 O at 1.63–1.89 Å.

The lowest states of the two searches for K3AgSe3O8, in the potential:
group  atoms  Å³/atom  meV/atom
P1        30    17.31       0.0
P1        15    17.16       0.3
P1        30    16.99       0.5
P1        30    17.41       2.0
P1        30    17.15       2.2
P1        30    17.22       2.3
P1        15    16.70       2.8
P1        15    17.25       3.4
P1        15    17.64       3.7
P1        15    17.54       4.0
P1        45    17.71       4.0
P1        15    17.66       4.1

The lowest of them:
P1; a 6.137, b 9.574, c 9.891, α 64.2, β 85.4, γ 83.4
K 0.487 0.964 0.967
K 0.519 0.700 0.393
K 0.048 0.418 0.325
K 0.518 0.891 0.627
K 0.037 0.720 0.903
K 0.989 0.833 0.214
Ag 0.034 0.997 0.455
Ag 0.480 0.481 0.832
Se 0.996 0.264 0.074
Se 0.545 0.578 0.103
Se 0.966 0.132 0.751
Se 0.516 0.288 0.609
Se 0.036 0.613 0.609
Se 0.464 0.151 0.198
O 0.581 0.650 0.911
O 0.140 0.039 0.674
O 0.872 0.221 0.242
O 0.316 0.684 0.123
O 0.692 0.419 0.534
O 0.742 0.659 0.146
O 0.364 0.128 0.366
O 0.710 0.111 0.675
O 0.148 0.570 0.470
O 0.597 0.985 0.218
O 0.436 0.283 0.777
O 0.864 0.776 0.516
O 0.137 0.414 0.041
O 0.240 0.694 0.647
O 0.932 0.003 0.926
O 0.216 0.109 0.126
K has 6 or 7 O at 2.57–3.09 Å; Ag has 3 or 4 O at 2.24–2.51 Å; Se has 3 O at 1.64–1.89 Å.

The lowest states of the two searches for K4Ag2Se2O7, in the potential:
group  atoms  Å³/atom  meV/atom
P1        15    18.85       0.0
P1        15    18.85       0.0
P-1       15    18.15       8.1
P-1       15    18.16       8.1
P1        30    19.55      10.3
C2        15    19.47      10.8
C2        15    19.48      10.8
P-1       30    19.34      12.1
P1        30    19.32      12.7
P1        15    18.96      13.5
P1        30    19.02      17.5
C2        15    21.37      18.7

The lowest of them:
P1; a 5.313, b 7.574, c 7.978, α 118.3, β 90.1, γ 90.0
K 0.991 0.585 0.893
K 0.524 0.941 0.614
K 0.994 0.605 0.410
K 0.523 0.449 0.095
Ag 0.538 0.931 0.129
Ag 0.977 0.056 0.380
Se 0.458 0.373 0.547
Se 0.058 0.080 0.961
O 0.136 0.344 0.529
O 0.502 0.542 0.470
O 0.379 0.070 0.979
O 0.016 0.965 0.724
O 0.014 0.325 0.033
O 0.758 0.802 0.254
O 0.499 0.500 0.784
K has 5 or 6 O at 2.66–2.84 Å; Ag has 2 O at 2.06–2.10 Å; Se has 3 O at 1.68–1.72 Å.
